# A search for the first reaction for S1: Na5SbO

Its self-consistent runs, the preliminary ones and those for corrections included. Energies and band edges depend on the cutoff and k-points, and different programs and functionals share no zero
| Program | Functional | Cutoff (eV) | Cell | Å³/atom | k-points | Energy (eV) | Pressure (GPa) | Largest force (eV/Å) |
| --- | --- | --- | --- | --- | --- | --- | --- | --- |
| VASP | r2scan+rvv10 (spin) | 500 | Na2O1 | 13.767 | 10 | −16.54426 |  | 0.0000 |
| VASP | r2scan+rvv10 | 600 | Na2O1 | 13.576 | 8 | −16.54384 | −0.017 | 0.0000 |
| VASP | r2scan+rvv10 | 600 | Na2O1 | 13.576 | 29 | −16.54560 | 0.182 | 0.0000 |
| VASP | r2scan+rvv10 (spin) | 500 | Na6Sb2 | 29.037 | 8 | −74.83797 |  | 0.0082 |
| VASP | r2scan+rvv10 | 600 | Na6Sb2 | 28.621 | 8 | −74.84771 | −0.001 | 0.0019 |
| VASP | r2scan+rvv10 | 600 | Na6Sb2 | 28.621 | 21 | −74.87872 | 0.055 | 0.0013 |
| VASP | r2scan+rvv10 (spin) | 500 | Mg4O8 | 9.434 | 8 | −85.56784 |  | 0.1088 |
| VASP | r2scan+rvv10 | 600 | Mg4O8 | 9.289 | 6 | −85.58660 | 0.085 | 0.0065 |
| VASP | r2scan+rvv10 | 600 | Mg4O8 | 9.289 | 22 | −85.58614 | 0.089 | 0.0067 |
| VASP | r2scan+rvv10 (spin) | 500 | Mg1O1 | 9.263 | 16 | −15.89598 |  | 0.0000 |
| VASP | r2scan+rvv10 | 600 | Mg1O1 | 9.173 | 16 | −15.89379 | 0.041 | 0.0000 |
| VASP | r2scan+rvv10 | 600 | Mg1O1 | 9.173 | 47 | −15.89402 | 0.042 | 0.0000 |
| VASP | r2scan+rvv10 (spin) | 500 | Mg12O12 | 9.341 | 7 | −189.66485 |  | 0.0317 |
| VASP | r2scan+rvv10 | 600 | Mg12O12 | 9.227 | 6 | −189.64492 | 0.024 | 0.0032 |
| VASP | r2scan+rvv10 | 600 | Mg12O12 | 9.227 | 14 | −189.64770 | 0.016 | 0.0028 |
| VASP | r2scan+rvv10 (spin) | 500 | Mg8O8 | 9.372 | 8 | −126.07959 |  | 0.0653 |
| VASP | r2scan+rvv10 | 600 | Mg8O8 | 9.251 | 8 | −126.07333 | 0.035 | 0.0068 |
| VASP | r2scan+rvv10 | 600 | Mg8O8 | 9.251 | 21 | −126.07384 | 0.040 | 0.0067 |
| VASP | r2scan+rvv10 (spin) | 500 | Na1Mg31O32 | 9.306 | 4 | −502.92448 |  | 0.0637 |
| VASP | r2scan+rvv10 | 600 | Na1Mg31O32 | 9.247 | 4 | −502.93111 | 0.016 | 0.0080 |
| VASP | r2scan+rvv10 | 600 | Na1Mg31O32 | 9.247 | 10 | −502.93159 | −0.006 | 0.0080 |
| VASP | r2scan+rvv10 (spin) | 500 | Na12Mg2O8 | 13.071 | 9 | −130.69092 |  | 0.1824 |
| VASP | r2scan+rvv10 | 600 | Na12Mg2O8 | 12.818 | 6 | −130.70910 | 0.053 | 0.0294 |
| VASP | r2scan+rvv10 | 600 | Na12Mg2O8 | 12.818 | 12 | −130.70988 | 0.191 | 0.0291 |
